# Phonons of SrMoO4 in DFT: Sr3Sn2Mo7O28

Calculated with VASP (r²SCAN+rVV10) and phonopy.

## The displacements

| Run | Atom | Displacement (Å) | Energy above the undisplaced cell (meV) | Restoring force over displacement (eV/Å²) | Electronic steps |
| --- | --- | --- | --- | --- | --- |
| 1 | O 1 | −0.0052 0.0156 −0.0115 | 2.16 | 11.102 | 8 |
| 2 | O 1 | 0.0156 0.0052 0.0115 | 1.68 | 8.665 | 8 |
| 3 | O 1 | 0.0156 0.0052 −0.0115 | 6.55 | 33.690 | 8 |
| 4 | Sr 41 | −0.0052 0.0156 −0.0115 | 1.47 | 7.084 | 8 |
| 5 | Mo 51 | −0.0052 0.0156 −0.0115 | 11.94 | 60.082 | 8 |
| 6 | O 1 | 0.0052 −0.0156 0.0115 | 2.40 | 11.102 | 8 |
| 7 | O 1 | −0.0156 −0.0052 −0.0115 | 1.86 | 8.426 | 8 |
| 8 | O 1 | −0.0156 −0.0052 0.0115 | 7.67 | 36.850 | 8 |
| 9 | Sr 41 | 0.0052 −0.0156 0.0115 | 1.46 | 7.048 | 9 |
| 10 | Mo 51 | 0.0052 −0.0156 0.0115 | 11.43 | 56.203 | 8 |

## The run that the report quotes

```
DAV:   2    -0.861378718889E+03   -0.72480E-02   -0.44802E-01   912   0.334E+00    0.148E+01
DAV:   3    -0.861384851941E+03   -0.61331E-02   -0.84326E-02   864   0.159E+00    0.918E-01
DAV:   4    -0.861376751296E+03    0.81006E-02   -0.20122E-02   968   0.926E-01    0.558E-01
DAV:   5    -0.861377173625E+03   -0.42233E-03   -0.35820E-03   936   0.284E-01    0.386E-01
DAV:   6    -0.861377251614E+03   -0.77988E-04   -0.42169E-04   904   0.899E-02    0.863E-02
DAV:   7    -0.861377249913E+03    0.17007E-05   -0.80884E-05   960   0.628E-02    0.376E-02
DAV:   8    -0.861377250534E+03   -0.62118E-06   -0.17260E-05   824   0.207E-02
   1 F= -.86137725E+03 E0= -.86137725E+03  d E =-.642294E-30
```

```
  FREE ENERGIE OF THE ION-ELECTRON SYSTEM (eV)
  ---------------------------------------------------
  free  energy   TOTEN  =      -861.37725053 eV

  energy  without entropy=     -861.37725053  energy(sigma->0) =     -861.37725053
 POSITION                                       TOTAL-FORCE (eV/Angst)
 -----------------------------------------------------------------------------------
      9.35415      6.14332      1.99625         0.001294     -0.000537     -0.004436
     12.04786      8.83703     -3.95251         0.020134      0.007744      0.001803
      6.66044      8.83703     -3.95251         0.012203      0.007197     -0.009801
      1.27302      8.83703     -3.95251         0.016038      0.003541     -0.015683
      6.66044      3.44961     -3.95251         0.008746     -0.025151      0.028053
      9.35415      3.44961      0.97813         0.007892      0.001103      0.009139
      3.96673      3.44961      0.97813         0.013119      0.006425      0.014099
      6.66044      6.14332     -4.97062        -0.085870      0.029891     -0.101388
      1.27303      6.14332     -4.97062         0.010510      0.007366      0.006623
     12.04786     11.53074     -4.97062         0.016025     -0.002254      0.013529
      7.32523      6.66044     -7.94500        -0.034660      0.033447      0.031346
     10.01894      9.35415     -1.99625         0.009968      0.015694      0.021946
      4.63152      9.35415     -1.99625        -0.000931      0.006889      0.006719
     10.01894      3.96673     -1.99625        -0.004476      0.011596      0.010298
      4.63152      3.96673     -1.99625        -0.006371      0.015892      0.022201
      8.83703      4.11439      3.95251         0.005549     -0.005028      0.001229
     11.53074      6.80810     -1.99625         0.006676      0.009452      0.010225
      6.14332      6.80810     -1.99625         0.003210     -0.008475      0.011301
      8.83703      9.50181     -7.94500         0.001371     -0.012542      0.010793
      3.44961      9.50181     -7.94500         0.018624     -0.039379      0.028335
      4.63152      6.66044     -6.92688        -0.278109      0.505294     -0.388088
      7.32523      9.35415     -0.97813        -0.000455      0.009918     -0.011400
     10.01894     12.04786     -6.92688        -0.003225      0.005467     -0.011608
      7.32523      3.96673     -0.97813         0.000304      0.008275     -0.003632
      1.93781      3.96673     -0.97813        -0.007395      0.012012     -0.009599
      4.11440     10.01894     -4.97062        -0.013184     -0.007722      0.009231
      9.50182      4.63152     -4.97062        -0.006460     -0.001217      0.009866
      4.11440      4.63152     -4.97062         0.149624      0.173503     -0.180443
      6.80811      7.32523      0.97813        -0.015602     -0.005346      0.015251
      9.50182     10.01894     -4.97062        -0.015298     -0.009520      0.014875
      6.80810      4.63152      1.99625        -0.007667      0.000367     -0.012590
      9.50181      7.32523     -3.95251        -0.004395      0.001973     -0.004608
      4.11439      7.32523     -3.95251        -0.019560     -0.001955     -0.031661
      6.80810     10.01894     -9.90126        -0.012831     -0.008245     -0.008140
     12.19552      4.63152      1.99625        -0.019104     -0.014358     -0.010973
     14.22445      6.80811     -0.97813        -0.096657      0.184499      0.036376
      8.83703      6.80811     -0.97813         0.004371     -0.009817     -0.011683
      3.44961      6.80811     -0.97813         0.006055     -0.014045     -0.010950
      6.14332      9.50182     -6.92688         0.005064     -0.028681     -0.015627
      3.44961      1.42069     -0.97813         0.006206     -0.017722     -0.008624
      0.00000      0.00000      0.00000        -0.025031      0.019377      0.002873
     10.77484      5.38742     -0.00000         0.019844      0.012569      0.010828
      5.38742      5.38742     -0.00000        -0.000476     -0.002736     -0.007309
      8.08113      8.08113     -5.94875         0.011112      0.002368      0.006002
      2.69371      8.08113     -5.94875        -0.035162      0.028227      0.013578
      5.38742      2.69371      2.97438         0.005906      0.005127      0.013747
      8.08113      5.38742     -2.97438        -0.013253     -0.007451     -0.010654
      2.69371      5.38742     -2.97438         0.014933     -0.008130     -0.012241
      5.38742      8.08113     -8.92313         0.006306      0.033200     -0.036556
      8.08113     10.77484     -2.97438         0.000128      0.005417     -0.002237
      5.38223      5.40297     -5.96020         0.334681     -0.957675      0.646223
      8.08113      8.08113     -0.00000        -0.000328      0.001481     -0.000016
     10.77484     10.77484     -5.94875        -0.002000      0.012867     -0.003457
      8.08113      2.69371      0.00000        -0.004578      0.015272      0.001122
      2.69371      2.69371     -0.00000        -0.002656     -0.001098     -0.002073
      8.08113      5.38742      2.97438         0.011069     -0.030046     -0.007355
     10.77484      8.08113     -2.97438        -0.034577     -0.025544     -0.034426
      5.38742      8.08113     -2.97438         0.009886      0.002574      0.008920
      8.08113     10.77484     -8.92313        -0.000135      0.000624      0.000954
      5.38742      2.69371     -2.97438         0.013602      0.048020     -0.050230
 -----------------------------------------------------------------------------------
    total drift:                               -0.000205     -0.000189     -0.000249
```

## Frequencies at the wave vectors that the supercell holds, in THz

(0.400, 0.200, 0.200): 2.58 2.73 2.89 2.99 3.46 3.50 3.54 3.75 4.49 4.61 4.74 4.88 5.67 5.68 5.97 6.20 6.57 7.09 9.00 9.61 10.20 10.20 10.74 10.94 11.53 11.70 11.79 12.15 23.76 23.96 24.43 24.58 25.79 26.73 27.08 27.13
